# A search for the first reaction for F3-1: Eu3LuMg

Its self-consistent runs, the preliminary ones and those for corrections included. Energies and band edges depend on the program, functional, cutoff and k-points. VASP's pressures are less well converged than its energies
| Program | Functional | Cutoff (eV) | Cell | Å³/atom | k-points | Energy (eV) | Pressure (GPa) | Largest force (eV/Å) |
| --- | --- | --- | --- | --- | --- | --- | --- | --- |
| VASP | r2scan+rvv10 (spin) | 500 | Eu1Mg1 | 31.879 | 18 | −43.11818 |  | 0.0000 |
| VASP | r2scan+rvv10 (spin) | 600 | Eu1Mg1 | 31.975 | 36 | −43.10322 | −0.050 | 0.0000 |
| VASP | r2scan+rvv10 (spin) | 500 | Eu2Mg2 | 31.975 | 39 | −86.15404 |  | 0.0000 |
| VASP | r2scan+rvv10 (spin) | 500 | Eu1Mg1 | 31.975 | 75 | −43.09103 |  | 0.0000 |
| VASP | r2scan+rvv10 (spin) | 500 | Eu2Mg2 | 31.975 | 42 | −86.35458 |  | 0.0000 |
| VASP | r2scan+rvv10 (spin) | 500 | Eu2Mg2 | 31.975 | 42 | −86.18825 |  | 0.0000 |
| VASP | r2scan+rvv10 (spin) | 500 | Eu2Mg2 | 31.975 | 69 | −86.19880 |  | 0.0000 |
| VASP | r2scan+rvv10 (spin) | 500 | Eu1Mg1 | 31.975 | 75 | −43.09258 |  | 0.0000 |
| VASP | r2scan+rvv10 (spin) | 500 | Eu2Mg2 | 31.975 | 74 | −86.33569 |  | 0.0000 |
| VASP | r2scan+rvv10 (spin) | 500 | Eu1Mg1 | 31.975 | 90 | −43.09091 |  | 0.0000 |
| VASP | r2scan+rvv10 (spin) | 600 | Eu2Mg2 | 31.975 | 100 | −86.38186 | −0.220 | 0.0000 |
| VASP | r2scan+rvv10 (spin) | 500 | Eu5Mg1 | 37.885 | 6 | −198.75785 |  | 0.0089 |
| VASP | r2scan+rvv10 (spin) | 600 | Eu5Mg1 | 36.708 | 12 | −198.88065 | −0.072 | 0.0006 |
| VASP | r2scan+rvv10 (spin) | 500 | Eu5Mg1 | 36.708 | 20 | −198.25339 |  | 0.1728 |
| VASP | r2scan+rvv10 (spin) | 500 | Eu5Mg1 | 36.708 | 20 | −198.80998 |  | 0.0022 |
| VASP | r2scan+rvv10 (spin) | 500 | Eu5Mg1 | 36.708 | 52 | −198.17320 |  | 0.1576 |
| VASP | r2scan+rvv10 (spin) | 500 | Eu5Mg1 | 36.708 | 36 | −198.32300 |  | 0.1629 |
| VASP | r2scan+rvv10 (spin) | 500 | Eu10Mg2 | 36.708 | 12 | −397.23064 |  | 0.3317 |
| VASP | r2scan+rvv10 (spin) | 500 | Eu10Mg2 | 36.708 | 12 | −396.87605 |  | 0.2852 |
| VASP | r2scan+rvv10 (spin) | 600 | Eu5Mg1 | 36.708 | 28 | −198.88360 | −0.187 | 0.0017 |
| VASP | r2scan+rvv10 (spin) | 500 | Eu2Mg2 | 32.251 | 16 | −86.22646 |  | 0.0146 |
| VASP | r2scan+rvv10 (spin) | 600 | Eu2Mg2 | 31.864 | 16 | −86.22749 | −0.005 | 0.0015 |
| VASP | r2scan+rvv10 (spin) | 500 | Eu2Mg2 | 31.864 | 45 | −86.35227 |  | 0.0022 |
| VASP | r2scan+rvv10 (spin) | 500 | Eu2Mg2 | 31.864 | 45 | −86.19176 |  | 0.0015 |
| VASP | r2scan+rvv10 (spin) | 500 | Eu4Mg4 | 31.864 | 27 | −172.43335 |  | 0.0013 |
| VASP | r2scan+rvv10 (spin) | 500 | Eu4Mg4 | 31.864 | 27 | −172.33558 |  | 0.0019 |
| VASP | r2scan+rvv10 (spin) | 500 | Eu4Mg4 | 31.864 | 30 | −172.43590 |  | 0.0017 |
| VASP | r2scan+rvv10 (spin) | 500 | Eu2Mg2 | 31.864 | 48 | −86.19284 |  | 0.0012 |
| VASP | r2scan+rvv10 (spin) | 600 | Eu2Mg2 | 31.470 | 20 | −86.39005 | 0.006 | 0.0038 |
| VASP | r2scan+rvv10 (spin) | 600 | Eu2Mg2 | 31.470 | 160 | −86.38989 | 0.086 | 0.0037 |
| VASP | r2scan+rvv10 (spin) | 500 | Eu4Mg1 | 38.715 | 6 | −159.91577 |  | 0.0573 |
| VASP | r2scan+rvv10 (spin) | 600 | Eu4Mg1 | 36.553 | 10 | −159.93951 | −0.030 | 0.0017 |
| VASP | r2scan+rvv10 (spin) | 500 | Eu4Mg1 | 36.553 | 21 | −159.28905 |  | 0.2594 |
| VASP | r2scan+rvv10 (spin) | 500 | Eu4Mg1 | 36.553 | 21 | −159.88511 |  | 0.0117 |
| VASP | r2scan+rvv10 (spin) | 500 | Eu4Mg1 | 36.553 | 21 | −159.91384 |  | 0.3439 |
| VASP | r2scan+rvv10 (spin) | 500 | Eu4Mg1 | 36.553 | 21 | −159.54967 |  | 0.6522 |
| VASP | r2scan+rvv10 (spin) | 500 | Eu8Mg2 | 36.553 | 22 | −318.71680 |  | 0.3364 |
| VASP | r2scan+rvv10 (spin) | 500 | Eu4Mg1 | 36.553 | 22 | −159.87918 |  | 0.0179 |
| VASP | r2scan+rvv10 (spin) | 500 | Eu8Mg2 | 36.553 | 15 | −319.82905 |  | 0.3213 |
| VASP | r2scan+rvv10 (spin) | 500 | Eu8Mg2 | 36.553 | 15 | −319.74101 |  | 0.0566 |
| VASP | r2scan+rvv10 (spin) | 500 | Eu8Mg2 | 36.553 | 22 | −318.62204 |  | 0.2341 |
| VASP | r2scan+rvv10 (spin) | 600 | Eu4Mg1 | 36.915 | 10 | −160.01303 | −0.002 | 0.0108 |
| VASP | r2scan+rvv10 (spin) | 600 | Eu8Mg2 | 37.011 | 9 | −320.01235 | −0.071 | 0.0029 |
| VASP | r2scan+rvv10 (spin) | 600 | Eu4Mg1 | 36.915 | 35 | −160.01620 | −0.005 | 0.0266 |
| VASP | r2scan+rvv10 (spin) | 600 | Eu8Mg2 | 37.011 | 25 | −320.00815 | −0.218 | 0.0146 |
| VASP | r2scan+rvv10 (spin) | 500 | Na4Cl3 | 24.900 | 8 | −42.83400 |  | 0.1456 |
| VASP | r2scan+rvv10 (spin) | 600 | Na4Cl3 | 24.559 | 10 | −42.86605 | −0.041 | 0.0097 |
| VASP | r2scan+rvv10 | 600 | Na4Cl3 | 24.559 | 33 | −42.86297 | 0.029 | 0.0104 |
| VASP | r2scan+rvv10 (spin) | 500 | Na4Cl12 | 23.805 | 9 | −99.46628 |  | 0.0644 |
| VASP | r2scan+rvv10 | 600 | Na4Cl12 | 22.709 | 6 | −99.54727 | 0.018 | 0.0084 |
| VASP | r2scan+rvv10 | 600 | Na4Cl12 | 22.709 | 16 | −99.54665 | 0.100 | 0.0114 |
| VASP | r2scan+rvv10 (spin) | 500 | Na1Cl1 | 21.943 | 10 | −13.30872 |  | 0.0000 |
| VASP | r2scan+rvv10 | 600 | Na1Cl1 | 21.407 | 8 | −13.31157 | 0.001 | 0.0000 |
| VASP | r2scan+rvv10 | 600 | Na1Cl1 | 21.407 | 22 | −13.31333 | 0.087 | 0.0000 |
| VASP | r2scan+rvv10 (spin) | 500 | Na6Cl6 | 22.553 | 6 | −78.98477 |  | 0.0241 |
| VASP | r2scan+rvv10 | 600 | Na6Cl6 | 21.965 | 6 | −79.01155 | −0.010 | 0.0028 |
| VASP | r2scan+rvv10 | 600 | Na6Cl6 | 21.965 | 15 | −79.01200 | 0.091 | 0.0029 |
| VASP | r2scan+rvv10 (spin) | 500 | Na2Cl2 | 29.090 | 10 | −26.09289 |  | 0.0159 |
| VASP | r2scan+rvv10 | 600 | Na2Cl2 | 26.128 | 8 | −26.31276 | 0.032 | 0.0018 |
| VASP | r2scan+rvv10 | 600 | Na2Cl2 | 26.157 | 8 | −26.31260 | −0.001 | 0.0003 |
| VASP | r2scan+rvv10 | 600 | Na2Cl2 | 26.157 | 32 | −26.31268 | 0.099 | 0.0000 |
| VASP | r2scan+rvv10 (spin) | 500 | Eu4Cl8 | 25.075 | 9 | −235.33068 |  | 0.0302 |
| VASP | r2scan+rvv10 (spin) | 600 | Eu4Cl8 | 24.428 | 6 | −235.44129 | 0.055 | 0.0033 |
| VASP | r2scan+rvv10 (spin) | 500 | Eu4Cl8 | 24.428 | 8 | −235.34396 |  | 0.0074 |
| VASP | r2scan+rvv10 (spin) | 500 | Eu4Cl8 | 24.428 | 8 | −235.35637 |  | 0.0045 |
| VASP | r2scan+rvv10 (spin) | 500 | Eu4Cl8 | 24.428 | 8 | −235.34145 |  | 0.0059 |
| VASP | r2scan+rvv10 (spin) | 500 | Eu4Cl8 | 24.428 | 8 | −235.34400 |  | 0.0056 |
| VASP | r2scan+rvv10 (spin) | 500 | Eu8Cl16 | 24.428 | 6 | −470.68820 |  | 0.0071 |
| VASP | r2scan+rvv10 (spin) | 600 | Eu4Cl8 | 24.428 | 22 | −235.44253 | 0.031 | 0.0042 |
| VASP | r2scan+rvv10 (spin) | 500 | Eu2Mg1 | 35.930 | 12 | −82.05546 |  | 0.0657 |
| VASP | r2scan+rvv10 (spin) | 600 | Eu2Mg1 | 33.699 | 12 | −82.11072 | −0.078 | 0.0020 |
| VASP | r2scan+rvv10 (spin) | 600 | Eu2Mg1 | 34.058 | 14 | −82.11405 | 0.070 | 0.0020 |
| VASP | r2scan+rvv10 (spin) | 500 | Eu2Mg1 | 34.058 | 30 | −81.75608 |  | 0.4867 |
| VASP | r2scan+rvv10 (spin) | 500 | Eu2Mg1 | 34.058 | 30 | −82.08871 |  | 0.0086 |
| VASP | r2scan+rvv10 (spin) | 500 | Eu4Mg2 | 34.058 | 32 | −163.53337 |  | 0.4000 |
| VASP | r2scan+rvv10 (spin) | 500 | Eu2Mg1 | 34.058 | 34 | −82.09207 |  | 0.0119 |
| VASP | r2scan+rvv10 (spin) | 500 | Eu4Mg2 | 34.058 | 24 | −164.15361 |  | 0.0204 |
| VASP | r2scan+rvv10 (spin) | 500 | Eu4Mg2 | 34.058 | 24 | −163.58851 |  | 0.4105 |
| VASP | r2scan+rvv10 (spin) | 500 | Eu4Mg2 | 34.058 | 46 | −163.86797 |  | 0.3024 |
| VASP | r2scan+rvv10 (spin) | 500 | Eu2Mg1 | 34.058 | 38 | −82.08694 |  | 0.0030 |
| VASP | r2scan+rvv10 (spin) | 500 | Eu4Mg2 | 34.058 | 32 | −163.62431 |  | 0.5646 |
| VASP | r2scan+rvv10 (spin) | 600 | Eu2Mg1 | 34.058 | 108 | −82.11442 | −0.010 | 0.0079 |
| VASP | r2scan+rvv10 (spin) | 500 | Eu2Mg1 | 35.930 | 30 | −82.05121 |  | 0.0529 |
| VASP | r2scan+rvv10 (spin) | 500 | Eu2Mg1 | 35.930 | 30 | −81.81897 |  | 0.4352 |
| VASP | r2scan+rvv10 (spin) | 500 | Eu4Mg2 | 35.930 | 32 | −163.60586 |  | 0.3342 |
| VASP | r2scan+rvv10 (spin) | 500 | Eu2Mg1 | 35.930 | 34 | −82.05878 |  | 0.0552 |
| VASP | r2scan+rvv10 (spin) | 500 | Eu3Mg1 | 36.148 | 15 | −121.02838 |  | 0.0475 |
| VASP | r2scan+rvv10 (spin) | 600 | Eu3Mg1 | 35.443 | 15 | −121.07739 | 0.038 | 0.0021 |
| VASP | r2scan+rvv10 (spin) | 500 | Eu3Mg1 | 35.443 | 34 | −120.78050 |  | 0.1520 |
| VASP | r2scan+rvv10 (spin) | 500 | Eu3Mg1 | 35.443 | 34 | −121.01320 |  | 0.0144 |
| VASP | r2scan+rvv10 (spin) | 500 | Eu3Mg1 | 35.443 | 50 | −120.62429 |  | 0.1868 |
| VASP | r2scan+rvv10 (spin) | 500 | Eu6Mg2 | 35.443 | 24 | −241.45962 |  | 0.1015 |
| VASP | r2scan+rvv10 (spin) | 500 | Eu6Mg2 | 35.443 | 24 | −241.08243 |  | 0.1190 |
| VASP | r2scan+rvv10 (spin) | 500 | Eu6Mg2 | 35.443 | 39 | −241.10779 |  | 0.1057 |
| VASP | r2scan+rvv10 (spin) | 500 | Eu3Mg1 | 35.443 | 48 | −121.00833 |  | 0.0243 |
| VASP | r2scan+rvv10 (spin) | 500 | Eu6Mg2 | 35.443 | 39 | −241.55851 |  | 0.3006 |
| VASP | r2scan+rvv10 (spin) | 500 | Eu6Mg2 | 35.443 | 32 | −241.41501 |  | 0.1685 |
| VASP | r2scan+rvv10 (spin) | 500 | Eu3Mg1 | 35.443 | 42 | −121.00855 |  | 0.0215 |
| VASP | r2scan+rvv10 (spin) | 500 | Eu6Mg2 | 35.443 | 39 | −241.73734 |  | 0.2898 |
| VASP | r2scan+rvv10 (spin) | 500 | Eu3Mg1 | 35.443 | 48 | −121.01316 |  | 0.0264 |
| VASP | r2scan+rvv10 (spin) | 600 | Eu6Mg2 | 35.895 | 13 | −241.90685 | 0.014 | 0.0091 |
| VASP | r2scan+rvv10 (spin) | 600 | Eu3Mg1 | 35.443 | 162 | −121.05720 | 0.082 | 0.0294 |
| VASP | r2scan+rvv10 (spin) | 600 | Eu6Mg2 | 35.895 | 53 | −241.89514 | 0.013 | 0.0090 |
